# Charges and bonding: K2Rb2AgHgAs6S18, polymorph S37

Calculated with VASP (r²SCAN+rVV10, r²SCAN and HSE06).

The nominal charges in K2Rb2AgHgAs6S18 are K +1, Rb +1, Ag +1, Hg +1, As +5 and S -2.

Charges and bonding of K2Rb2AgHgAs6S18 in polymorph S37
Structure: S37 (P1), 60 atoms
Method: Bader basins of the density in r²SCAN with rVV10, by critic2

Bader charges (e) and basin volumes (Å³), as each element's mean (± is the change with lighter settings and to HSE06, and at least 0.01)
Rb: +0.85 ± 0.01, nominal charge +1, volume 29.4
K: +0.83 ± 0.01, nominal charge +1, volume 21.6, sites from +0.83 to +0.84
Ag: +0.41 ± 0.01, nominal charge +1, volume 22.4, sites from +0.39 to +0.43
Hg: +0.53 ± 0.03, nominal charge +1, volume 26.6, sites from +0.52 to +0.54
As: +0.79 ± 0.04, nominal charge +5, volume 21.2, sites from +0.75 to +0.83
S: -0.50 ± 0.01, nominal charge -2, volume 29.0, sites from -0.88 to -0.29
Nominal charges are assumed with the formula, for every polymorph alike, and need not be this structure's oxidation states

Hirshfeld charges (e), as each element's mean
Rb +0.17, K +0.15, Ag +0.16, Hg +0.31, As +0.23, S -0.14

Least density on the line between neighbours (e/Å³), as a mean, with their mean distance and the ELF there
S–S: 1.01 at 2.06 Å, ELF 0.82
As–S: 0.72 at 2.27 Å, ELF 0.74
Hg–S: 0.50 at 2.52 Å, ELF 0.34
Ag–S: 0.35 at 2.63 Å, ELF 0.21
Ag–As: 0.19 at 2.97 Å, ELF 0.19
Hg–As: 0.19 at 3.06 Å, ELF 0.19
K–S: 0.07 at 3.33 Å, ELF 0.03
Rb–S: 0.06 at 3.53 Å, ELF 0.03

Range of the smooth density's electrostatic energy at the nuclei, among each element's sites (eV; not core levels: no exchange, correlation or one-centre terms)
Rb 0.30, K 0.29, Ag 0.00, Hg 0.00, As 0.72, S 2.23

Wall time and hardware
Rough PBE steps, only to start the orbitals (for the charges), in VASP at 600 eV, 60 atoms of S37 (P1), 2 k-points, 328 bands: 563 s on 16 CPU cores (Intel(R) Xeon(R) Processor)
r²SCAN+rVV10, self-consistent (for the charges), in VASP at 600 eV, 60 atoms of S37 (P1), 2 k-points, 328 bands: 856 s on 16 CPU cores (Intel(R) Xeon(R) Processor)
r²SCAN+rVV10, ELF of converged orbitals (for the charges), in VASP at 600 eV, 60 atoms of S37 (P1), 2 k-points, 328 bands: 17 s on 16 CPU cores (Intel(R) Xeon(R) Processor)
Rough PBE steps, only to start the orbitals (for the charges' error bars), in VASP at 500 eV, 60 atoms of S37 (P1), 2 k-points, 328 bands: 165 s on 16 CPU cores (AMD EPYC)
r²SCAN, self-consistent (for the charges' error bars), in VASP at 500 eV, 60 atoms of S37 (P1), 2 k-points, 328 bands: 258 s on 16 CPU cores (AMD EPYC)
HSE06, self-consistent from converged r²SCAN orbitals (for the charges' error bars), in VASP at 500 eV, 60 atoms of S37 (P1), 2 k-points, 320 bands: 2143 s on 16 CPU cores (AMD EPYC)
Bader basins in critic2, 60 atoms of S37 (P1), grid 100×216×240: 19.1 s with 16 CPU threads (Intel(R) Xeon(R) Processor)
Hirshfeld charges in critic2, 60 atoms of S37 (P1), grid 100×216×240: 33.2 s with 16 CPU threads (Intel(R) Xeon(R) Processor)
